# Phonons of La2Mo2O9 in DFT: La4Pr3Mo4O24

Calculated with VASP (r²SCAN+rVV10) and phonopy.

## The displacements

| Run | Atom | Displacement (Å) | Energy above the undisplaced cell (meV) | Restoring force over displacement (eV/Å²) | Electronic steps |
| --- | --- | --- | --- | --- | --- |
| 1 | O 1 | 0.0133 −0.0047 −0.0142 | 1.13 | 10.378 | 44 |
| 2 | O 1 | 0.0147 0.0135 −0.0000 | 5.81 | 29.684 | 17 |
| 3 | O 1 | 0.0126 −0.0090 0.0127 | 0.63 | 6.043 | 37 |
| 4 | O 7 | 0.0133 −0.0047 −0.0142 | 5.51 | 24.829 | 70 |
| 5 | O 7 | 0.0147 0.0135 −0.0000 | 1.54 | 8.989 | 41 |
| 6 | O 7 | 0.0126 −0.0090 0.0127 | 0.18 | 6.980 | 34 |
| 7 | O 13 | 0.0133 −0.0047 −0.0142 | 7.03 | 31.803 | 27 |
| 8 | O 13 | 0.0147 0.0135 −0.0000 | 3.78 | 16.655 | 5 |
| 9 | O 13 | 0.0126 −0.0090 0.0127 | 0.21 | 5.878 | 40 |
| 10 | O 19 | 0.0133 −0.0047 −0.0142 | 1.17 | 7.133 | 22 |
| 11 | O 19 | 0.0147 0.0135 −0.0000 | 1.31 | 7.674 | 24 |
| 12 | O 19 | 0.0126 −0.0090 0.0127 | 6.47 | 31.154 | 34 |
| 13 | O 25 | 0.0133 −0.0047 −0.0142 | 2.56 | 10.620 | 5 |
| 14 | O 25 | 0.0147 0.0135 −0.0000 | 3.19 | 16.735 | 31 |
| 15 | O 25 | 0.0126 −0.0090 0.0127 | 1.32 | 5.058 | 41 |
| 16 | O 31 | 0.0133 −0.0047 −0.0142 | 1.18 | 8.095 | 37 |
| 17 | O 31 | 0.0147 0.0135 −0.0000 | 3.18 | 16.318 | 50 |
| 18 | O 31 | 0.0126 −0.0090 0.0127 | 1.29 | 10.715 | 43 |
| 19 | O 37 | 0.0133 −0.0047 −0.0142 | 1.40 | 7.524 | 26 |
| 20 | O 37 | 0.0147 0.0135 −0.0000 | 2.57 | 9.006 | 22 |
| 21 | O 37 | 0.0126 −0.0090 0.0127 | 6.33 | 29.661 | 34 |
| 22 | O 40 | 0.0133 −0.0047 −0.0142 | 3.07 | 16.921 | 55 |
| 23 | O 40 | 0.0147 0.0135 −0.0000 | 1.67 | 7.787 | 24 |
| 24 | O 40 | 0.0126 −0.0090 0.0127 | 4.22 | 9.408 | 22 |
| 25 | O 43 | 0.0133 −0.0047 −0.0142 | 1.74 | 9.130 | 5 |
| 26 | O 43 | 0.0147 0.0135 −0.0000 | 2.95 | 13.941 | 30 |
| 27 | O 43 | 0.0126 −0.0090 0.0127 | 3.13 | 17.344 | 21 |
| 28 | Mo 55 | 0.0133 −0.0047 −0.0142 | 7.70 | 36.955 | 31 |
| 29 | Mo 55 | 0.0147 0.0135 −0.0000 | 10.72 | 54.004 | 28 |
| 30 | Mo 55 | 0.0126 −0.0090 0.0127 | 10.52 | 48.642 | 24 |
| 31 | Mo 61 | 0.0133 −0.0047 −0.0142 | 8.86 | 49.355 | 116 |
| 32 | Mo 61 | 0.0147 0.0135 −0.0000 | 8.45 | 44.205 | 54 |
| 33 | Mo 61 | 0.0126 −0.0090 0.0127 | 8.16 | 41.287 | 5 |
| 34 | La 67 | 0.0133 −0.0047 −0.0142 | 1.18 | 10.789 | 20 |
| 35 | La 67 | 0.0147 0.0135 −0.0000 | 2.08 | 12.070 | 24 |
| 36 | La 67 | 0.0126 −0.0090 0.0127 | 2.23 | 13.684 | 92 |
| 37 | La 73 | 0.0133 −0.0047 −0.0142 | 1.55 | 8.347 | 22 |
| 38 | La 73 | 0.0147 0.0135 −0.0000 | 1.73 | 8.721 | 24 |
| 39 | La 73 | 0.0126 −0.0090 0.0127 | 1.34 | 8.379 | 34 |
| 40 | O 1 | −0.0133 0.0047 0.0142 | 2.62 | 10.524 | 31 |
| 41 | O 1 | −0.0147 −0.0135 0.0000 | 6.36 | 32.654 | 24 |
| 42 | O 1 | −0.0126 0.0090 −0.0127 | 1.33 | 5.852 | 48 |
| 43 | O 7 | −0.0133 0.0047 0.0142 | 3.61 | 23.416 | 24 |
| 44 | O 7 | −0.0147 −0.0135 0.0000 | 1.46 | 8.957 | 19 |
| 45 | O 7 | −0.0126 0.0090 −0.0127 | 2.30 | 7.017 | 30 |
| 46 | O 13 | −0.0133 0.0047 0.0142 | 5.89 | 34.861 | 42 |
| 47 | O 13 | −0.0147 −0.0135 0.0000 | 2.62 | 17.080 | 23 |
| 48 | O 13 | −0.0126 0.0090 −0.0127 | 1.68 | 5.655 | 21 |
| 49 | O 19 | −0.0133 0.0047 0.0142 | 1.20 | 7.013 | 21 |
| 50 | O 19 | −0.0147 −0.0135 0.0000 | 1.39 | 7.517 | 31 |
| 51 | O 19 | −0.0126 0.0090 −0.0127 | 5.27 | 29.027 | 38 |
| 52 | O 25 | −0.0133 0.0047 0.0142 | 1.38 | 10.499 | 63 |
| 53 | O 25 | −0.0147 −0.0135 0.0000 | 3.36 | 17.454 | 5 |
| 54 | O 25 | −0.0126 0.0090 −0.0127 | 0.43 | 5.180 | 22 |
| 55 | O 31 | −0.0133 0.0047 0.0142 | 1.68 | 8.102 | 29 |
| 56 | O 31 | −0.0147 −0.0135 0.0000 | 3.19 | 17.130 | 40 |
| 57 | O 31 | −0.0126 0.0090 −0.0127 | 2.62 | 10.514 | 83 |
| 58 | O 37 | −0.0133 0.0047 0.0142 | 1.24 | 7.476 | 21 |
| 59 | O 37 | −0.0147 −0.0135 0.0000 | 0.74 | 9.059 | 5 |
| 60 | O 37 | −0.0126 0.0090 −0.0127 | 4.26 | 27.370 | 26 |
| 61 | O 40 | −0.0133 0.0047 0.0142 | 3.15 | 15.891 | 23 |
| 62 | O 40 | −0.0147 −0.0135 0.0000 | 1.19 | 8.178 | 70 |
| 63 | O 40 | −0.0126 0.0090 −0.0127 | −1.08 | 9.338 | 22 |
| 64 | O 43 | −0.0133 0.0047 0.0142 | 0.93 | 9.052 | 68 |
| 65 | O 43 | −0.0147 −0.0135 0.0000 | 2.32 | 14.080 | 25 |
| 66 | O 43 | −0.0126 0.0090 −0.0127 | 3.35 | 17.438 | 29 |
| 67 | Mo 55 | −0.0133 0.0047 0.0142 | 6.41 | 36.318 | 78 |
| 68 | Mo 55 | −0.0147 −0.0135 0.0000 | 9.95 | 51.125 | 33 |
| 69 | Mo 55 | −0.0126 0.0090 −0.0127 | 8.92 | 51.084 | 40 |
| 70 | Mo 61 | −0.0133 0.0047 0.0142 | 10.27 | 51.847 | 32 |
| 71 | Mo 61 | −0.0147 −0.0135 0.0000 | 8.93 | 44.720 | 34 |
| 72 | Mo 61 | −0.0126 0.0090 −0.0127 | 8.57 | 43.942 | 38 |
| 73 | La 67 | −0.0133 0.0047 0.0142 | 2.82 | 10.588 | 22 |
| 74 | La 67 | −0.0147 −0.0135 0.0000 | 2.45 | 12.166 | 5 |
| 75 | La 67 | −0.0126 0.0090 −0.0127 | 2.88 | 13.562 | 22 |
| 76 | La 73 | −0.0133 0.0047 0.0142 | 1.51 | 8.409 | 38 |
| 77 | La 73 | −0.0147 −0.0135 0.0000 | 1.41 | 8.554 | 22 |
| 78 | La 73 | −0.0126 0.0090 −0.0127 | 1.61 | 8.108 | 25 |

## The run that the report quotes

```
DAV:  22    -0.121182814773E+04   -0.13722E-04   -0.98674E-05  1104   0.579E-02    0.919E-02
DAV:  23    -0.121182815213E+04   -0.44013E-05   -0.54022E-05  1104   0.591E-02    0.101E-01
DAV:  24    -0.121182816361E+04   -0.11476E-04   -0.34686E-05  1080   0.372E-02    0.849E-02
DAV:  25    -0.121182817519E+04   -0.11583E-04   -0.25868E-05  1080   0.405E-02    0.688E-02
DAV:  26    -0.121182818013E+04   -0.49372E-05   -0.62054E-06   632   0.330E-02    0.681E-02
DAV:  27    -0.121182817565E+04    0.44763E-05   -0.34248E-06   608   0.273E-02    0.671E-02
DAV:  28    -0.121182817491E+04    0.74886E-06   -0.28953E-06   600   0.249E-02
   1 F= -.12118282E+04 E0= -.12118282E+04  d E =-.164772E-30
```

```
  FREE ENERGIE OF THE ION-ELECTRON SYSTEM (eV)
  ---------------------------------------------------
  free  energy   TOTEN  =     -1211.82817491 eV

  energy  without entropy=    -1211.82817491  energy(sigma->0) =    -1211.82817491
 POSITION                                       TOTAL-FORCE (eV/Angst)
 -----------------------------------------------------------------------------------
      9.53633      1.69834     -2.41018         0.470862      0.299700     -0.005240
     16.55534      1.70658     -2.41065         0.021037     -0.031426     -0.021612
      9.31964     -3.17803      4.45253         0.022257     -0.026866     -0.020210
     11.73739      3.20275     -4.45393        -0.041838      0.012955      0.026742
      4.50169     -1.68186      2.40924        -0.025876      0.026067      0.020666
     11.52070     -1.67362      2.40877        -0.018820      0.037945      0.019394
      7.25062      1.63870     -1.05283         0.036278     -0.003791      0.061338
     14.26963      1.64695     -1.05330        -0.004948     -0.013083      0.073687
      7.03393     -3.23767      5.80987         0.003059     -0.013530      0.070673
     14.02310      3.26239     -5.81128         0.000878      0.004964     -0.079217
      6.78740     -1.62222      1.05190        -0.012221      0.014369     -0.052181
     13.80641     -1.61398      1.05143         0.002211      0.015589     -0.074113
     11.07304      5.31461     -0.63678        -0.020552     -0.031219      0.046921
     10.26040     -1.85266     -0.62573         0.005492     -0.030611      0.052425
     17.27941     -1.84441     -0.62620        -0.017360     -0.026951      0.052636
      3.77762      1.86914      0.62480         0.012428      0.031628     -0.040901
     10.79663      1.87738      0.62433         0.007546      0.024404     -0.057297
      9.98399     -5.28988      0.63538         0.012510      0.025004     -0.050420
     11.89070      2.92948     -1.77716        -0.026604      0.010589     -0.019784
     11.07805     -4.23779     -1.76611        -0.008940      0.017191     -0.012679
     11.67401     -1.94689      5.08555        -0.008395      0.021310     -0.010990
      9.38303      1.97162     -5.08695         0.018035     -0.025674      0.045210
      9.97898      4.26251      1.76470         0.009867     -0.020269      0.009339
      9.16634     -2.90475      1.77576         0.009444     -0.030420      0.023558
     15.96757     -0.18487      1.21674        -0.025082      0.021930      0.008033
      8.35260     -2.48401     -5.63445        -0.022247      0.017348      0.003916
      8.94855     -0.19311      1.21721        -0.020689      0.042062      0.017950
     12.10848      0.21784     -1.21861         0.014904     -0.024537     -0.014869
     12.70443      2.50873      5.63304         0.025436     -0.035231     -0.010665
      5.08947      0.20960     -1.21814         0.015478     -0.002852      0.012156
      6.07170      3.21000      0.61065         0.028362     -0.024257      0.021332
     13.09071      3.21824      0.61019         0.012935     -0.038399      0.008406
     12.27807     -3.94902      0.62124         0.020861     -0.026620      0.002688
      8.77896      3.97374     -0.62264        -0.019695      0.006628     -0.025100
      7.96632     -3.19352     -0.61159        -0.023920      0.012762     -0.004579
     14.98533     -3.18528     -0.61206        -0.016724      0.035147     -0.009022
     13.80056      0.90451     -3.65719        -0.060076     -0.010011     -0.041604
      6.56486     -3.98010      3.20598        -0.054847     -0.010969     -0.038734
      6.78155      0.89627     -3.65673         0.137871      0.025100      0.074617
      4.42564     -1.76294     -3.19126        -0.079064      0.044285     -0.090558
     11.44465     -1.75470     -3.19173        -0.067978      0.068725     -0.088128
     12.04060      0.53620      3.65993        -0.064877      0.054478     -0.090628
      6.14931      0.87473      1.40356        -0.004602     -0.005316      0.005182
     13.16832      0.88297      1.40309        -0.007720     -0.018652      0.002419
      5.55335     -1.41616     -5.44809        -0.005796     -0.026240      0.004154
     15.50368      1.44089      5.44669         0.005191      0.009105     -0.001963
      7.88872     -0.85825     -1.40450         0.093775      0.191532     -0.083637
     14.90773     -0.85001     -1.40497         0.004521      0.018263     -0.002476
      9.01643     -0.51147     -3.66133         0.105640      0.002725      0.119932
      9.61239      1.77942      3.19032         0.066893     -0.054694      0.088111
     16.63140      1.78766      3.18986         0.064942     -0.067836      0.093391
     14.27548     -0.87154      3.65532         0.073280      0.001649      0.049754
     14.49217      4.00483     -3.20739         0.043073      0.002420      0.027575
      7.25647     -0.87978      3.65579         0.054416      0.011023      0.042275
      8.08352      0.68684     -2.41759        -0.892113     -0.639824     -0.090181
     15.08778      0.68157     -2.41803        -0.020543      0.037461     -0.025140
      7.85208     -4.20305      4.44514        -0.035081      0.042399     -0.027088
     13.20495      4.22777     -4.44655         0.052562     -0.004177      0.036274
      5.96925     -0.65684      2.41663         0.045860     -0.053875      0.009810
     12.98826     -0.64860      2.41616         0.017721     -0.044117      0.019410
     12.22006      1.83042     -0.43031         0.036195      0.029880      0.017352
     11.40741     -5.33685     -0.41926         0.004388      0.020803     -0.000844
      5.20105      1.82217     -0.42984        -0.005101     -0.034340     -0.032247
     15.85599     -1.79745      0.42844        -0.013326      0.001612     -0.014124
      9.64962      5.36157      0.41785        -0.001441      0.014309      0.016287
      8.83698     -1.80569      0.42891        -0.029167      0.020849     -0.057106
      5.65831     -2.21050     -1.06444         0.073186      0.016233     -0.038108
     12.67732     -2.20226     -1.06491         0.024013     -0.035536     -0.020492
     13.27327      0.08863      5.78675         0.027427     -0.015669     -0.022765
      7.78376     -0.06391     -5.78815        -0.055005      0.026184      0.054738
      8.37971      2.22698      1.06350        -0.038707      0.018465      0.049650
     15.39872      2.23522      1.06304        -0.022987      0.034475      0.022408
     10.00712      4.33465     -2.85335         0.021184      0.059012     -0.006957
      9.19447     -2.83261     -2.84230        -0.024089      0.012326      0.029360
      9.79043     -0.54172      4.00936        -0.003134     -0.016640     -0.000902
     11.26661      0.56645     -4.01076         0.055811     -0.026287     -0.061034
     11.86256      2.85734      2.84089         0.005297      0.014927      0.000692
     11.04992     -4.30992      2.85195         0.036438      0.014087      0.003134
 -----------------------------------------------------------------------------------
    total drift:                               -0.000187      0.007323     -0.001505
```

## Frequencies at the wave vectors that the supercell holds, in THz

(−0.333, 0.333, −0.333): 1.57 1.95 2.26 2.44 2.65 2.76 2.87 2.90 3.18 3.25 3.28 3.54 3.82 3.88 4.09 4.36 4.47 4.66 4.83 4.95 5.20 5.24 5.34 5.45 5.54 5.81 6.07 6.18 6.22 6.43 6.88 6.94 7.22 7.67 7.99 8.23 8.65 8.73 9.00 9.30 9.57 9.79 10.09 10.44 10.75 10.86 11.03 11.21 11.34 11.72 11.95 12.22 12.35 12.50 12.79 13.13 13.42 13.82 14.51 14.62 15.81 16.75 17.59 18.35 18.79 20.16 21.72 21.94 22.43 22.91 23.23 24.21 24.64 25.43 25.49 26.07 26.99 27.26

Further known sources of error: the phonons' missing dipole–dipole term.
